# A search for the whole electrode reaction for F1-1: CsAlSnAs2

Its self-consistent runs, the preliminary ones and those for corrections included. Energies and band edges depend on the cutoff and k-points, and different programs and functionals share no zero
| Program | Functional | Cutoff (eV) | Cell | Å³/atom | k-points | Energy (eV) | Pressure (GPa) | Largest force (eV/Å) |
| --- | --- | --- | --- | --- | --- | --- | --- | --- |
| VASP | r2scan+rvv10 (spin) | 500 | Al1As1 | 22.910 | 10 | −22.15763 |  | 0.0000 |
| VASP | r2scan+rvv10 | 600 | Al1As1 | 22.750 | 8 | −22.08535 | −0.027 | 0.0000 |
| VASP | r2scan+rvv10 | 600 | Al1As1 | 22.750 | 22 | −22.18988 | −0.251 | 0.0000 |
| VASP | r2scan+rvv10 (spin) | 500 | As4Sn4Cs4 | 37.895 | 6 | −265.41769 |  | 0.2539 |
| VASP | r2scan+rvv10 | 600 | As4Sn4Cs4 | 35.851 | 6 | −265.56772 | −0.039 | 0.0321 |
| VASP | r2scan+rvv10 | 600 | As4Sn4Cs4 | 35.851 | 16 | −265.57899 | −0.061 | 0.0299 |
| VASP | r2scan+rvv10 (spin) | 500 | Cs8Sn46 | 35.965 | 2 | −1338.89454 |  | 0.0793 |
| VASP | r2scan+rvv10 | 600 | Cs8Sn46 | 36.167 | 2 | −1339.04962 | 0.010 | 0.0070 |
| VASP | r2scan+rvv10 | 600 | Cs8Sn46 | 36.167 | 6 | −1339.31335 | 0.055 | 0.0520 |
| VASP | r2scan+rvv10 (spin) | 500 | Cs6Al4As6 | 32.156 | 6 | −282.02055 |  | 0.0911 |
| VASP | r2scan+rvv10 | 600 | Cs6Al4As6 | 31.207 | 4 | −282.06254 | 0.093 | 0.0144 |
| VASP | r2scan+rvv10 | 600 | Cs6Al4As6 | 31.207 | 18 | −282.06883 | 0.071 | 0.0161 |
| VASP | r2scan+rvv10 (spin) | 500 | Cs4Sn12As12 | 33.159 | 5 | −577.83466 |  | 0.1219 |
| VASP | r2scan+rvv10 | 600 | Cs4Sn12As12 | 31.287 | 4 | −578.16657 | 0.019 | 0.0163 |
| VASP | r2scan+rvv10 | 600 | Cs4Sn12As12 | 31.287 | 9 | −578.07374 | 0.020 | 0.0854 |
| VASP | r2scan+rvv10 (spin) | 500 | Li3Al2 | 16.378 | 13 | −26.30710 |  | 0.3037 |
| VASP | r2scan+rvv10 | 600 | Li3Al2 | 16.043 | 16 | −26.46804 | −0.002 | 0.0063 |
| VASP | r2scan+rvv10 | 600 | Li3Al2 | 16.043 | 72 | −26.45002 | 0.024 | 0.0553 |
| VASP | r2scan+rvv10 (spin) | 500 | Li6As2 | 15.905 | 10 | −59.47556 |  | 0.0270 |
| VASP | r2scan+rvv10 | 600 | Li6As2 | 15.836 | 8 | −59.46528 | −0.003 | 0.0033 |
| VASP | r2scan+rvv10 | 600 | Li6As2 | 15.836 | 24 | −59.50529 | −0.176 | 0.0012 |
| VASP | r2scan+rvv10 (spin) | 500 | Li30Sn8 | 18.597 | 3 | −331.44025 |  | 0.0496 |
| VASP | r2scan+rvv10 | 600 | Li30Sn8 | 18.611 | 4 | −331.71200 | 0.066 | 0.0054 |
| VASP | r2scan+rvv10 | 600 | Li30Sn8 | 18.611 | 8 | −331.67468 | −0.028 | 0.0121 |
| VASP | r2scan+rvv10 (spin) | 500 | Li4Al2 | 16.700 | 16 | −30.47173 |  | 0.1454 |
| VASP | r2scan+rvv10 | 600 | Li4Al2 | 16.487 | 24 | −30.58895 | −0.032 | 0.0089 |
| VASP | r2scan+rvv10 | 600 | Li4Al2 | 16.487 | 92 | −30.53374 | −0.068 | 0.0680 |
| VASP | r2scan+rvv10 (spin) | 500 | Li4Sn1 | 17.809 | 13 | −42.44483 |  | 0.0287 |
| VASP | r2scan+rvv10 (spin) | 600 | Li4Sn1 | 17.816 | 16 | −42.48800 | −0.004 | 0.0105 |
| VASP | r2scan+rvv10 | 500 | Li4Sn1 | 17.816 | 40 | −42.46707 |  | 0.0624 |
| VASP | r2scan+rvv10 (spin) | 500 | Li4Sn1 | 17.816 | 40 | −42.46707 |  | 0.0625 |
| VASP | r2scan+rvv10 (spin) | 600 | Li4Sn1 | 17.816 | 72 | −42.46797 | −0.162 | 0.0551 |
| VASP | r2scan+rvv10 (spin) | 500 | Cs1 | 122.477 | 7 | −26.31338 |  | 0.0000 |
| VASP | r2scan+rvv10 | 600 | Cs1 | 118.096 | 16 | −26.23543 | −0.000 | 0.0000 |
| VASP | r2scan+rvv10 | 600 | Cs1 | 118.096 | 47 | −26.24670 | −0.007 | 0.0000 |
| VASP | r2scan+rvv10 (spin) | 500 | Li5Al4 | 15.987 | 9 | −48.48749 |  | 0.0983 |
| VASP | r2scan+rvv10 | 600 | Li5Al4 | 15.932 | 12 | −48.59885 | 0.014 | 0.0100 |
| VASP | r2scan+rvv10 | 600 | Li5Al4 | 15.932 | 44 | −48.69441 | −0.035 | 0.0426 |
| VASP | r2scan+rvv10 (spin) | 500 | Li14Sn4 | 17.565 | 8 | −161.37037 |  | 0.0787 |
| VASP | r2scan+rvv10 | 600 | Li14Sn4 | 17.584 | 11 | −161.52175 | 0.000 | 0.0247 |
| VASP | r2scan+rvv10 | 600 | Li14Sn4 | 17.584 | 33 | −161.52745 | −0.133 | 0.0596 |
